# A search for the first reaction for F1-1: K3RbV8Ag3AuO24

Its self-consistent runs, the preliminary ones and those for corrections included. Energies and band edges depend on the cutoff and k-points, and different programs and functionals share no zero
| Program | Functional | Cutoff (eV) | Cell | Å³/atom | k-points | Energy (eV) | Pressure (GPa) | Largest force (eV/Å) |
| --- | --- | --- | --- | --- | --- | --- | --- | --- |
| VASP | r2scan+rvv10 (spin) | 500 | Ag2Au2O4 | 14.526 | 18 | −161.27386 |  | 0.0657 |
| VASP | r2scan+rvv10 | 600 | Ag2Au2O4 | 14.085 | 11 | −161.33300 | 0.041 | 0.0013 |
| VASP | r2scan+rvv10 | 600 | Ag2Au2O4 | 14.103 | 18 | −161.32887 | −0.028 | 0.0041 |
| VASP | r2scan+rvv10 | 600 | Ag2Au2O4 | 14.103 | 66 | −161.33318 | −0.001 | 0.0076 |
| VASP | r2scan+rvv10 | 600 | Ag2Au2O4 | 14.103 | 63 | −161.33326 | 0.000 | 0.0076 |
| VASP | r2scan+rvv10 (spin) | 500 | V4Ag4O12 | 12.446 | 9 | −245.12020 |  | 0.6026 |
| VASP | r2scan+rvv10 | 600 | V4Ag4O12 | 12.219 | 6 | −245.32517 | 0.113 | 0.0367 |
| VASP | r2scan+rvv10 | 600 | V4Ag4O12 | 12.219 | 33 | −245.32149 | 0.077 | 0.0368 |
| VASP | r2scan+rvv10 (spin) | 500 | K3V5O14 | 14.844 | 8 | −240.78614 |  | 0.8259 |
| VASP | r2scan+rvv10 | 600 | K3V5O14 | 14.301 | 6 | −240.95703 | −0.049 | 0.0113 |
| VASP | r2scan+rvv10 | 600 | K3V5O14 | 14.301 | 16 | −240.95821 | −0.031 | 0.0108 |
| VASP | r2scan+rvv10 (spin) | 500 | Rb3V5O14 | 15.825 | 8 | −264.05617 |  | 0.8256 |
| VASP | r2scan+rvv10 | 600 | Rb3V5O14 | 15.197 | 4 | −264.22928 | −0.039 | 0.0121 |
| VASP | r2scan+rvv10 | 600 | Rb3V5O14 | 15.197 | 16 | −264.22992 | −0.022 | 0.0150 |
| VASP | r2scan+rvv10 (spin) | 500 | K2V4Ag2O12 | 14.978 | 9 | −230.82541 |  | 0.5383 |
| VASP | r2scan+rvv10 | 600 | K2V4Ag2O12 | 14.632 | 6 | −231.00874 | −0.023 | 0.0304 |
| VASP | r2scan+rvv10 | 600 | K2V4Ag2O12 | 14.632 | 24 | −231.00837 | −0.032 | 0.0303 |
| VASP | r2scan+rvv10 | 600 | O1H2 | 650.000 | 1 | −15.06425 | −0.002 | 0.0013 |
| VASP | r2scan+rvv10 | 600 | O1H2 | 650.000 | 1 | −15.06427 | −0.002 | 0.0012 |
| VASP | r2scan+rvv10 (spin) | 500 | H24O12 | 7.553 | 6 | −189.25167 |  | 0.1471 |
| VASP | r2scan+rvv10 | 600 | H24O12 | 7.623 | 6 | −189.36404 | 0.038 | 0.0119 |
| VASP | r2scan+rvv10 | 600 | H24O12 | 7.623 | 16 | −189.36406 | −0.232 | 0.0119 |
| VASP | r2scan+rvv10 (spin) | 500 | H24O12 | 7.799 | 6 | −189.14530 |  | 0.1302 |
| VASP | r2scan+rvv10 | 600 | H24O12 | 7.701 | 6 | −189.29032 | 0.011 | 0.0062 |
| VASP | r2scan+rvv10 | 600 | H24O12 | 7.701 | 18 | −189.29003 | −0.193 | 0.0065 |
| VASP | r2scan+rvv10 (spin) | 500 | H8O4 | 6.227 | 12 | −63.04217 |  | 0.1829 |
| VASP | r2scan+rvv10 | 600 | H8O4 | 6.065 | 12 | −63.09342 | 0.128 | 0.0228 |
| VASP | r2scan+rvv10 | 600 | H8O4 | 6.065 | 40 | −63.09322 | −0.156 | 0.0229 |
| VASP | r2scan+rvv10 (spin) | 500 | K4H36O20 | 9.516 | 6 | −341.14071 |  | 0.2480 |
| VASP | r2scan+rvv10 | 600 | K4H36O20 | 8.709 | 5 | −341.57150 | 0.004 | 0.0144 |
| VASP | r2scan+rvv10 | 600 | K4H36O20 | 8.709 | 20 | −341.57362 | −0.161 | 0.0163 |
| VASP | r2scan+rvv10 (spin) | 500 | Ag1Au7 | 17.760 | 8 | −364.59059 |  | 0.0000 |
| VASP | r2scan+rvv10 | 600 | Ag1Au7 | 17.318 | 8 | −364.68703 | −0.033 | 0.0000 |
| VASP | r2scan+rvv10 (spin) | 500 | Ag1Au7 | 17.318 | 16 | −364.86104 |  | 0.0000 |
| VASP | r2scan+rvv10 | 500 | Ag1Au7 | 17.318 | 16 | −364.86104 |  | 0.0000 |
| VASP | r2scan+rvv10 | 600 | Ag1Au7 | 17.318 | 20 | −364.96500 | −0.861 | 0.0000 |
| VASP | r2scan+rvv10 (spin) | 500 | Ag2Au4O8 | 13.074 | 8 | −284.35904 |  | 0.0847 |
| VASP | r2scan+rvv10 (spin) | 600 | Ag2Au4O8 | 12.746 | 8 | −284.44472 | 0.023 | 0.0054 |
| VASP | r2scan+rvv10 (spin) | 600 | Ag2Au4O8 | 12.746 | 24 | −284.44565 | 0.041 | 0.0055 |
| VASP | r2scan+rvv10 | 500 | Ag2Au4O8 | 12.746 | 14 | −284.17191 |  | 0.0795 |
| VASP | r2scan+rvv10 (spin) | 500 | Ag2Au4O8 | 12.746 | 14 | −284.40429 |  | 0.0116 |
| VASP | r2scan+rvv10 (spin) | 500 | Ag2Au4O8 | 12.746 | 14 | −284.37656 |  | 0.0147 |
| VASP | r2scan+rvv10 (spin) | 500 | Ag4Au8O16 | 12.746 | 20 | −568.76792 |  | 0.0209 |
| VASP | r2scan+rvv10 (spin) | 600 | Ag2Au4O8 | 12.746 | 21 | −284.44550 | 0.041 | 0.0052 |
| VASP | r2scan+rvv10 (spin) | 500 | V2Ag6O8 | 14.434 | 9 | −210.65003 |  | 0.3415 |
| VASP | r2scan+rvv10 | 600 | V2Ag6O8 | 14.088 | 6 | −210.84036 | 0.165 | 0.0288 |
| VASP | r2scan+rvv10 | 600 | V2Ag6O8 | 14.088 | 34 | −210.84067 | 0.189 | 0.0289 |
| VASP | r2scan+rvv10 (spin) | 500 | K4V4O12 | 15.663 | 8 | −216.45927 |  | 0.6091 |
| VASP | r2scan+rvv10 | 600 | K4V4O12 | 15.178 | 6 | −216.59901 | −0.028 | 0.0071 |
| VASP | r2scan+rvv10 | 600 | K4V4O12 | 15.178 | 22 | −216.59818 | −0.029 | 0.0053 |
| VASP | r2scan+rvv10 (spin) | 500 | Rb2V6O16 | 13.781 | 8 | −280.36729 |  | 0.9606 |
| VASP | r2scan+rvv10 | 600 | Rb2V6O16 | 13.320 | 6 | −280.58327 | 0.001 | 0.0090 |
| VASP | r2scan+rvv10 | 600 | Rb2V6O16 | 13.320 | 24 | −280.58358 | 0.026 | 0.0091 |
